# Self-consistent phonons for S4: Cs5NaSb2O8

Its self-consistent runs, the preliminary ones and those for corrections included. Energies and band edges depend on the cutoff and k-points, and different programs and functionals share no zero. A gap that is reported also takes in k-points off these meshes
| Program | Functional | Cutoff (eV) | Cell | Å³/atom | k-points | Energy (eV) | Band edges on its mesh (eV) | Pressure (GPa) | Largest force (eV/Å) |
| --- | --- | --- | --- | --- | --- | --- | --- | --- | --- |
| Our DFT code | r2scan+rvv10 | 500 | Cs10Na2Sb4O16 | 22.336 | 6 | −94908.61764 | 4.6197 8.1718 | −0.168 | 0.0604 |
| Our DFT code | r2scan+rvv10 | 500 | Cs10Na2Sb4O16 | 22.289 | 6 | −94908.61892 | 4.6379 8.2068 | 0.005 | 0.0112 |
| Our DFT code | r2scan+rvv10 | 500 | Cs10Na2Sb4O16 | 22.289 | 12 | −94908.61903 | 4.6380 8.2068 | 0.005 | 0.0111 |
| Our DFT code | r2scan+rvv10 | 500 | Cs10Na2Sb4O16 | 22.289 | 2 | −94908.62142 | 4.5807 8.6399 | 0.003 | 0.0117 |
| Our DFT code | r2scan+rvv10 | 500 | Cs10Na2Sb4O16 | 23.001 | 2 | −94906.57927 | 4.3938 8.0637 | −0.021 | 3.1851 |
| Our DFT code | r2scan+rvv10 | 500 | Cs10Na2Sb4O16 | 23.001 | 2 | −94907.14337 | 4.3732 8.0884 | −0.757 | 2.6442 |
| Our DFT code | r2scan+rvv10 | 500 | Cs10Na2Sb4O16 | 23.001 | 2 | −94907.08940 | 4.4201 8.2551 | 0.333 | 4.8451 |
| Our DFT code | r2scan+rvv10 | 500 | Cs10Na2Sb4O16 | 23.001 | 2 | −94906.96268 | 4.4458 8.1069 | −0.841 | 3.3458 |
| Our DFT code | r2scan+rvv10 | 500 | Cs10Na2Sb4O16 | 23.001 | 2 | −94907.19005 | 4.4068 8.0866 | −0.430 | 2.2207 |
| Our DFT code | r2scan+rvv10 | 500 | Cs10Na2Sb4O16 | 23.001 | 2 | −94907.30502 | 4.6090 8.0922 | −0.831 | 3.0915 |
| Our DFT code | r2scan+rvv10 | 500 | Cs10Na2Sb4O16 | 23.001 | 2 | −94907.15564 | 4.5565 8.1438 | −0.411 | 3.9129 |
| Our DFT code | r2scan+rvv10 | 500 | Cs10Na2Sb4O16 | 23.001 | 2 | −94906.81305 | 4.4520 8.2659 | 1.029 | 3.1000 |
| Our DFT code | r2scan+rvv10 | 500 | Cs10Na2Sb4O16 | 23.001 | 2 | −94906.84333 | 4.5633 8.2237 | 0.229 | 3.4894 |
| Our DFT code | r2scan+rvv10 | 500 | Cs10Na2Sb4O16 | 23.001 | 2 | −94906.37739 | 4.6157 7.9082 | −1.441 | 3.0987 |
| Our DFT code | r2scan+rvv10 | 500 | Cs10Na2Sb4O16 | 23.001 | 2 | −94907.08235 | 4.4042 8.0996 | −0.661 | 3.0066 |
| Our DFT code | r2scan+rvv10 | 500 | Cs10Na2Sb4O16 | 23.001 | 2 | −94907.10854 | 4.5495 8.0706 | −0.415 | 2.4898 |
| Our DFT code | r2scan+rvv10 | 500 | Cs10Na2Sb4O16 | 23.001 | 2 | −94907.18740 | 4.3968 8.1454 | −0.293 | 2.7273 |
| Our DFT code | r2scan+rvv10 | 500 | Cs10Na2Sb4O16 | 23.001 | 2 | −94907.22998 | 4.5290 8.3280 | 0.731 | 3.6173 |
